# More states and competing phases in DFT: K2Ca2Ge3F18

DFT here is VASP in r²SCAN+rVV10.

S2, as DFT relaxed it:
P1; a 4.880, b 9.459, c 15.362, α 90.0, β 84.2, γ 90.0
K 0.562 0.802 0.924
K 0.120 0.683 0.433
K 0.334 0.184 0.069
K 0.898 0.302 0.577
Ca 0.649 0.388 0.831
Ca 0.143 0.145 0.344
Ca 0.813 0.889 0.670
Ca 0.313 0.646 0.157
Ge 0.289 0.570 0.694
Ge 0.691 0.931 0.190
Ge 0.176 0.070 0.807
Ge 0.764 0.431 0.311
Ge 0.977 0.502 0.999
Ge 0.481 0.001 0.502
F 0.352 0.945 0.402
F 0.496 0.796 0.254
F 0.596 0.066 0.603
F 0.052 0.094 0.700
F 0.104 0.445 0.099
F 0.597 0.559 0.382
F 0.411 0.595 0.801
F 0.864 0.567 0.898
F 0.954 0.372 0.401
F 0.932 0.200 0.851
F 0.500 0.872 0.100
F 0.535 0.698 0.650
F 0.033 0.560 0.278
F 0.584 0.481 0.219
F 0.046 0.436 0.739
F 0.542 0.431 0.680
F 0.422 0.060 0.223
F 0.871 0.981 0.281
F 0.922 0.932 0.822
F 0.417 0.935 0.763
F 0.858 0.060 0.119
F 0.286 0.043 0.914
F 0.959 0.295 0.248
F 0.180 0.542 0.588
F 0.196 0.909 0.563
F 0.690 0.848 0.510
F 0.280 0.159 0.493
F 0.769 0.092 0.444
F 0.768 0.348 0.991
F 0.262 0.410 0.938
F 0.687 0.592 0.057
F 0.178 0.660 0.008
F 0.951 0.799 0.160
F 0.033 0.703 0.719
F 0.504 0.299 0.341
F 0.434 0.202 0.781
K has 8 F at 2.54–3.11 Å; Ca has 8 F at 2.23–2.62 Å; Ge has 6 F at 1.78–1.83 Å.

The relaxation of S2 on the coarser k-mesh, printed by the script:
step   energy/eV  volume/Å³  force/(eV/Å)  pressure/GPa  cycles
   1  -421.86126    704.322        0.5072          1.77       5
   2  -421.83609    690.324        0.5194         2.657      12
   3  -422.00679    701.843        0.0386        -0.033      14
   4  -422.00525    702.349        0.0412        -0.015      17
   5  -422.01201     702.46        0.0162        -0.282      11
   6  -422.00991     698.79        0.0226         0.163      12
   7  -422.01151    700.088        0.0234         0.215      12
   8  -422.00551    704.843        0.0509        -0.108      14
   9  -422.01105    703.118        0.0122        -0.078      13
  10  -422.01135    703.118        0.0114         -0.35      11
  11  -421.97908    689.145         0.032         0.694      13
  12  -422.01152     700.34        0.0114         0.039      17
  13  -422.01224    701.467        0.0057          0.31      12
  14  -421.91076    719.067        0.1049        -1.343      17
  15  -422.00771    705.722        0.0381        -0.064      11
  16  -421.99915     708.27         0.022        -0.385      13
  17  -422.00684    706.282        0.0127        -0.321      11
  18  -422.00847    705.539        0.0124        -0.166      13

VASP's OSZICAR for S2, on the final 5×3×2 k-mesh:
       N       E                     dE             d eps       ncg     rms          rms(c)
DAV:   1    -0.422013122792E+03   -0.42201E+03   -0.98105E+00 11590   0.202E+01    0.288E+00
DAV:   2    -0.422005354422E+03    0.77684E-02   -0.15152E+00 14780   0.109E+01    0.480E+00
DAV:   3    -0.422018428427E+03   -0.13074E-01   -0.13457E-01 13040   0.183E+00    0.446E+00
DAV:   4    -0.422012070573E+03    0.63579E-02   -0.21827E-02 14110   0.140E+00    0.353E+00
DAV:   5    -0.422008597871E+03    0.34727E-02   -0.29369E-02 13250   0.883E-01    0.124E+00
DAV:   6    -0.422008580909E+03    0.16962E-04   -0.44508E-03 15340   0.640E-01    0.869E-01
DAV:   7    -0.422008577574E+03    0.33348E-05   -0.82552E-04 15390   0.325E-01    0.541E-01
DAV:   8    -0.422008519496E+03    0.58078E-04   -0.21116E-04 10640   0.249E-01    0.224E-01
DAV:   9    -0.422008555293E+03   -0.35797E-04   -0.50469E-04 13540   0.927E-02    0.176E-01
DAV:  10    -0.422008553971E+03    0.13219E-05   -0.50811E-05  8430   0.346E-02
   1 F= -.42200855E+03 E0= -.42200855E+03  d E =-.111204E-37

S11, as DFT relaxed it:
P21/c; a 4.758, b 9.327, c 15.760, α 90.0, β 93.8, γ 90.0
K 4e 0.603 0.810 0.469
Ca 4e 0.484 0.397 0.313
Ge 4e 0.057 0.574 0.184
Ge 2a 0.000 0.500 0.500
F 4e 0.721 0.975 0.917
F 4e 0.791 0.800 0.707
F 4e 0.732 0.120 0.220
F 4e 0.748 0.295 0.873
F 4e 0.871 0.982 0.587
F 4e 0.673 0.562 0.830
F 4e 0.116 0.560 0.754
F 4e 0.793 0.900 0.073
F 4e 0.146 0.835 0.968
K has 6 F at 2.54–2.91 Å; Ca has 7 F at 2.26–2.37 Å; Ge has 6 F at 1.77–1.83 Å.

The relaxation of S11 on the coarser k-mesh, printed by the script:
step   energy/eV  volume/Å³  force/(eV/Å)  pressure/GPa  cycles
   1   -421.5938    708.991        0.5121         1.521      26
   2  -421.61347    694.905        0.5195         2.301      12
   3  -421.73351     689.64        0.1576        -0.026      28
   4   -421.7566    703.845        0.1519        -0.537      14
   5  -421.77333    700.551        0.0379        -0.076      15
   6  -421.77521    696.605        0.0608         0.115      13
   7   -421.7816    697.912        0.0107        -0.149      16

VASP's OSZICAR for S11, on the final 5×3×2 k-mesh:
       N       E                     dE             d eps       ncg     rms          rms(c)
DAV:   1    -0.421785845986E+03   -0.42179E+03   -0.98926E+00  8700   0.212E+01    0.279E+00
DAV:   2    -0.421777755427E+03    0.80906E-02   -0.15662E+00 10820   0.114E+01    0.436E+00
DAV:   3    -0.421790921513E+03   -0.13166E-01   -0.15893E-01  9910   0.201E+00    0.397E+00
DAV:   4    -0.421784156688E+03    0.67648E-02   -0.28938E-02 10530   0.165E+00    0.278E+00
DAV:   5    -0.421782106114E+03    0.20506E-02   -0.20113E-02 10330   0.774E-01    0.841E-01
DAV:   6    -0.421782123353E+03   -0.17238E-04   -0.33911E-03 11610   0.534E-01    0.565E-01
DAV:   7    -0.421782053001E+03    0.70351E-04   -0.93505E-04 10330   0.399E-01    0.231E-01
DAV:   8    -0.421782127999E+03   -0.74998E-04   -0.10154E-03 10770   0.147E-01    0.171E-01
DAV:   9    -0.421782131935E+03   -0.39354E-05   -0.13092E-04  7460   0.486E-02
   1 F= -.42178213E+03 E0= -.42178213E+03  d E =-.268984E-13

S15, as DFT relaxed it:
P1; a 4.828, b 9.206, c 15.502, α 90.8, β 93.6, γ 90.5
K 0.630 0.176 0.566
K 0.119 0.316 0.077
K 0.644 0.639 0.967
K 0.286 0.809 0.448
Ca 0.139 0.835 0.165
Ca 0.546 0.626 0.684
Ca 0.277 0.338 0.354
Ca 0.598 0.107 0.829
Ge 0.753 0.551 0.200
Ge 0.159 0.435 0.822
Ge 0.650 0.049 0.316
Ge 0.152 0.934 0.678
Ge 0.021 0.970 0.985
Ge 0.930 0.497 0.511
F 0.815 0.923 0.387
F 0.349 0.606 0.823
F 0.596 0.425 0.122
F 0.335 0.893 0.780
F 0.825 0.900 0.891
F 0.072 0.540 0.409
F 0.236 0.577 0.565
F 0.778 0.891 0.056
F 0.974 0.264 0.811
F 0.453 0.182 0.252
F 0.985 0.758 0.680
F 0.520 0.691 0.159
F 0.070 0.468 0.931
F 0.459 0.338 0.867
F 0.899 0.190 0.347
F 0.444 0.110 0.405
F 0.441 0.851 0.625
F 0.020 0.980 0.572
F 0.982 0.603 0.114
F 0.940 0.689 0.264
F 0.837 0.997 0.225
F 0.383 0.913 0.287
F 0.853 0.529 0.784
F 0.286 0.414 0.715
F 0.532 0.508 0.283
F 0.999 0.414 0.234
F 0.332 0.109 0.691
F 0.858 0.015 0.724
F 0.206 0.039 0.084
F 0.211 0.804 0.000
F 0.822 0.134 0.974
F 0.278 0.052 0.923
F 0.105 0.323 0.505
F 0.632 0.409 0.454
F 0.785 0.448 0.611
F 0.757 0.666 0.513
K has 6 to 10 F at 2.56–3.09 Å; Ca has 7 or 8 F at 2.25–2.62 Å; Ge has 6 F at 1.77–1.85 Å.

The relaxation of S15 on the coarser k-mesh, printed by the script:
step   energy/eV  volume/Å³  force/(eV/Å)  pressure/GPa  cycles
   1  -421.70412    695.299         0.527         1.581      16
   2  -421.71073    681.483        0.5425         2.437      11
   3   -421.8585    688.392        0.0654         -0.16      12
   4  -421.83199     690.72        0.1198        -0.302      13
   5  -421.87007    690.383        0.0383        -0.283      15
   6  -421.87024    687.012        0.0337         0.139      12
   7  -421.87405    687.606        0.0143         -0.05      17

VASP's OSZICAR for S15, on the final 5×3×2 k-mesh:
       N       E                     dE             d eps       ncg     rms          rms(c)
DAV:   1    -0.421888578430E+03   -0.42189E+03   -0.99655E+00 11700   0.208E+01    0.281E+00
DAV:   2    -0.421870245080E+03    0.18333E-01   -0.16200E+00 14520   0.117E+01    0.487E+00
DAV:   3    -0.421886371662E+03   -0.16127E-01   -0.17213E-01 13110   0.212E+00    0.445E+00
DAV:   4    -0.421880598584E+03    0.57731E-02   -0.18647E-02 14080   0.151E+00    0.384E+00
DAV:   5    -0.421875052903E+03    0.55457E-02   -0.39797E-02 13960   0.176E+00    0.149E+00
DAV:   6    -0.421874889470E+03    0.16343E-03   -0.84672E-03 15180   0.953E-01    0.961E-01
DAV:   7    -0.421874883464E+03    0.60066E-05   -0.13241E-03 16680   0.329E-01    0.769E-01
DAV:   8    -0.421874695150E+03    0.18831E-03   -0.91605E-04 13190   0.621E-01    0.343E-01
DAV:   9    -0.421874727391E+03   -0.32241E-04   -0.51100E-04 15440   0.169E-01    0.296E-01
DAV:  10    -0.421874723433E+03    0.39577E-05   -0.98874E-05 10250   0.599E-02
   1 F= -.42187472E+03 E0= -.42187472E+03  d E =-.694220E-13

S16, as DFT relaxed it:
P1; a 9.399, b 9.476, c 9.847, α 108.9, β 108.6, γ 109.2
K 0.928 0.479 0.344
K 0.946 0.997 0.380
K 0.834 0.728 0.687
K 0.509 0.903 0.037
Ca 0.724 0.399 0.893
Ca 0.305 0.187 0.183
Ca 0.193 0.368 0.831
Ca 0.484 0.866 0.541
Ge 0.592 0.574 0.237
Ge 0.383 0.496 0.621
Ge 0.288 0.011 0.748
Ge 0.717 0.199 0.488
Ge 0.123 0.736 0.103
Ge 0.903 0.125 0.976
F 0.793 0.966 0.016
F 0.308 0.799 0.284
F 0.791 0.420 0.564
F 0.128 0.081 0.714
F 0.362 0.102 0.966
F 0.649 0.196 0.643
F 0.924 0.642 0.915
F 0.008 0.288 0.931
F 0.438 0.220 0.793
F 0.504 0.140 0.349
F 0.073 0.887 0.209
F 0.776 0.228 0.010
F 0.226 0.541 0.514
F 0.810 0.713 0.397
F 0.371 0.589 0.809
F 0.518 0.654 0.376
F 0.386 0.378 0.440
F 0.672 0.490 0.102
F 0.068 0.253 0.187
F 0.997 0.571 0.134
F 0.244 0.929 0.537
F 0.775 0.178 0.327
F 0.759 0.998 0.758
F 0.237 0.896 0.061
F 0.657 0.980 0.433
F 0.455 0.950 0.776
F 0.225 0.299 0.589
F 0.587 0.409 0.291
F 0.932 0.250 0.623
F 0.138 0.812 0.708
F 0.369 0.416 0.081
F 0.563 0.479 0.739
F 0.186 0.602 0.985
F 0.041 0.036 0.948
F 0.590 0.719 0.161
F 0.538 0.698 0.663
K has 7 or 8 F at 2.51–2.96 Å; Ca has 7 or 8 F at 2.23–2.65 Å; Ge has 6 F at 1.76–1.84 Å.

The relaxation of S16 on the coarser k-mesh, printed by the script:
step   energy/eV  volume/Å³  force/(eV/Å)  pressure/GPa  cycles
   1  -421.58869    703.149        0.5372         1.907      29
   2  -421.60737    689.176        0.5294         2.396      12
   3  -421.74213    683.663        0.1077         0.519      15
   4  -421.75437    699.223        0.1226        -0.514      14
   5  -421.77584    690.676         0.065           0.1      13
   6  -421.76844     686.62        0.0539         0.287      14
   7   -421.7795    688.989        0.0278         0.078      15

VASP's OSZICAR for S16, on the final 3×3×3 k-mesh:
       N       E                     dE             d eps       ncg     rms          rms(c)
DAV:   1    -0.421779536588E+03   -0.42178E+03   -0.93188E+00 10310   0.201E+01    0.287E+00
DAV:   2    -0.421781894866E+03   -0.23583E-02   -0.12797E+00 12890   0.881E+00    0.437E+00
DAV:   3    -0.421792038721E+03   -0.10144E-01   -0.10743E-01 11850   0.160E+00    0.407E+00
DAV:   4    -0.421783719483E+03    0.83192E-02   -0.21477E-02 12360   0.119E+00    0.328E+00
DAV:   5    -0.421779027253E+03    0.46922E-02   -0.31880E-02 11530   0.990E-01    0.155E+00
DAV:   6    -0.421779308479E+03   -0.28123E-03   -0.68325E-03 13650   0.666E-01    0.110E+00
DAV:   7    -0.421779434782E+03   -0.12630E-03   -0.15605E-03 14400   0.260E-01    0.800E-01
DAV:   8    -0.421779341474E+03    0.93307E-04   -0.34822E-04 10420   0.322E-01    0.347E-01
DAV:   9    -0.421779326216E+03    0.15258E-04   -0.26473E-04 11940   0.140E-01    0.194E-01
DAV:  10    -0.421779332120E+03   -0.59036E-05   -0.12990E-04  8970   0.654E-02
   1 F= -.42177933E+03 E0= -.42177933E+03  d E =-.526619E-18

S19, as DFT relaxed it:
P1; a 9.268, b 9.720, c 9.810, α 111.1, β 109.3, γ 106.6
K 0.352 0.518 0.640
K 0.089 0.987 0.790
K 0.442 0.841 0.497
K 0.855 0.521 0.646
Ca 0.934 0.340 0.947
Ca 0.130 0.036 0.339
Ca 0.598 0.666 0.118
Ca 0.624 0.191 0.169
Ge 0.994 0.634 0.370
Ge 0.895 0.116 0.499
Ge 0.279 0.764 0.044
Ge 0.539 0.260 0.787
Ge 0.377 0.363 0.242
Ge 0.768 0.907 0.917
F 0.776 0.067 0.092
F 0.530 0.479 0.199
F 0.406 0.224 0.581
F 0.155 0.786 0.880
F 0.474 0.923 0.087
F 0.465 0.402 0.878
F 0.234 0.248 0.292
F 0.775 0.765 0.746
F 0.321 0.614 0.909
F 0.379 0.085 0.756
F 0.203 0.353 0.080
F 0.560 0.870 0.784
F 0.730 0.166 0.407
F 0.828 0.618 0.195
F 0.033 0.247 0.453
F 0.918 0.730 0.502
F 0.764 0.970 0.529
F 0.053 0.518 0.227
F 0.881 0.075 0.891
F 0.417 0.549 0.406
F 0.085 0.598 0.994
F 0.643 0.147 0.708
F 0.661 0.738 0.945
F 0.352 0.173 0.081
F 0.679 0.288 0.992
F 0.414 0.735 0.206
F 0.967 0.285 0.705
F 0.133 0.828 0.395
F 0.723 0.437 0.833
F 0.265 0.915 0.205
F 0.172 0.662 0.541
F 0.079 0.083 0.580
F 0.554 0.348 0.377
F 0.970 0.935 0.060
F 0.859 0.437 0.342
F 0.831 0.939 0.295
K has 7 or 9 F at 2.54–3.03 Å; Ca has 7 or 8 F at 2.23–2.52 Å; Ge has 6 F at 1.76–1.87 Å.

The relaxation of S19 on the coarser k-mesh, printed by the script:
step   energy/eV  volume/Å³  force/(eV/Å)  pressure/GPa  cycles
   1  -421.51816     706.95         0.562         1.715       9
   2  -421.53607    692.905        0.5513         2.368      13
   3  -421.69092     687.62         0.187        -0.443      32
   4  -421.68924     692.47        0.2032        -0.111      13
   5  -421.71357    695.251         0.083         0.025      22
   6  -421.71778    686.293        0.0877         0.091      15
   7  -421.73103    690.919        0.0254        -0.046      13

VASP's OSZICAR for S19, on the final 3×3×3 k-mesh:
       N       E                     dE             d eps       ncg     rms          rms(c)
DAV:   1    -0.421743664340E+03   -0.42174E+03   -0.88625E+00 10980   0.212E+01    0.373E+00
DAV:   2    -0.421735829083E+03    0.78353E-02   -0.89616E-01 12000   0.562E+00    0.337E+00
DAV:   3    -0.421727976884E+03    0.78522E-02   -0.13503E-01 12820   0.195E+00    0.231E+00
DAV:   4    -0.421731130656E+03   -0.31538E-02   -0.24019E-02 12820   0.881E-01    0.536E-01
DAV:   5    -0.421730674853E+03    0.45580E-03   -0.81897E-03 12660   0.526E-01    0.193E-01
DAV:   6    -0.421731062732E+03   -0.38788E-03   -0.32165E-03 13210   0.280E-01    0.254E-01
DAV:   7    -0.421731097453E+03   -0.34721E-04   -0.23269E-04  9820   0.772E-02    0.219E-01
DAV:   8    -0.421731146718E+03   -0.49265E-04   -0.47009E-05  8070   0.107E-01    0.136E-01
DAV:   9    -0.421731178743E+03   -0.32026E-04   -0.50651E-05  7700   0.807E-02    0.514E-02
DAV:  10    -0.421731168698E+03    0.10045E-04   -0.17092E-05  5350   0.476E-02
   1 F= -.42173117E+03 E0= -.42173117E+03  d E =-.569801E-15

S23, as DFT relaxed it:
P1; a 9.482, b 9.622, c 9.823, α 108.7, β 110.2, γ 107.6
K 0.109 0.636 0.303
K 0.794 0.818 0.696
K 0.624 0.513 0.932
K 0.693 0.101 0.042
Ca 0.348 0.368 0.182
Ca 0.160 0.677 0.817
Ca 0.448 0.121 0.529
Ca 0.906 0.094 0.458
Ge 0.716 0.398 0.394
Ge 0.312 0.489 0.599
Ge 0.260 0.021 0.751
Ge 0.533 0.785 0.253
Ge 0.900 0.316 0.871
Ge 0.051 0.932 0.135
F 0.034 0.037 0.312
F 0.714 0.314 0.731
F 0.503 0.582 0.129
F 0.368 0.941 0.873
F 0.072 0.836 0.677
F 0.570 0.984 0.400
F 0.086 0.330 0.024
F 0.068 0.833 0.956
F 0.291 0.920 0.578
F 0.734 0.833 0.419
F 0.773 0.102 0.809
F 0.924 0.737 0.111
F 0.136 0.083 0.622
F 0.553 0.277 0.425
F 0.097 0.337 0.510
F 0.626 0.539 0.417
F 0.234 0.638 0.603
F 0.775 0.233 0.358
F 0.528 0.640 0.701
F 0.843 0.382 0.028
F 0.406 0.681 0.322
F 0.325 0.535 0.800
F 0.234 0.927 0.273
F 0.952 0.245 0.711
F 0.870 0.940 0.007
F 0.459 0.190 0.814
F 0.356 0.766 0.090
F 0.557 0.289 0.176
F 0.669 0.891 0.188
F 0.241 0.145 0.916
F 0.863 0.510 0.349
F 0.286 0.446 0.398
F 0.027 0.525 0.922
F 0.195 0.130 0.175
F 0.870 0.511 0.611
F 0.382 0.333 0.604
K has 7 or 8 F at 2.50–2.99 Å; Ca has 7 or 8 F at 2.22–2.67 Å; Ge has 6 F at 1.76–1.84 Å.

The relaxation of S23 on the coarser k-mesh, printed by the script:
step   energy/eV  volume/Å³  force/(eV/Å)  pressure/GPa  cycles
   1   -421.4839    712.167        0.5346         1.741      16
   2  -421.49348    698.016        0.5301         2.336      12
   3  -421.63677    704.517        0.0842        -0.222      14
   4   -421.6329    710.015        0.0954        -0.208      15
   5  -421.65055     705.52        0.0315         0.257      13
   6  -421.64683    707.567        0.0436         -0.15      14
   7  -421.65129    707.121        0.0118        -0.127      13
   8   -421.6522    705.547        0.0129        -0.097      12

VASP's OSZICAR for S23, on the final 3×3×3 k-mesh:
       N       E                     dE             d eps       ncg     rms          rms(c)
DAV:   1    -0.421626177459E+03   -0.42163E+03   -0.92873E+00 10420   0.200E+01    0.298E+00
DAV:   2    -0.421654522322E+03   -0.28345E-01   -0.13313E+00 13160   0.889E+00    0.445E+00
DAV:   3    -0.421665320946E+03   -0.10799E-01   -0.93005E-02 11830   0.153E+00    0.435E+00
DAV:   4    -0.421664282367E+03    0.10386E-02   -0.75338E-03 13690   0.774E-01    0.434E+00
DAV:   5    -0.421662196221E+03    0.20861E-02   -0.91167E-02 11000   0.562E+00    0.569E+00
DAV:   6    -0.421655429470E+03    0.67668E-02   -0.43296E-02 12220   0.168E+00    0.539E+00
DAV:   7    -0.421654435740E+03    0.99373E-03   -0.53547E-03 13260   0.762E-01    0.457E+00
DAV:   8    -0.421653495498E+03    0.94024E-03   -0.13686E-03 11880   0.648E-01    0.376E+00
DAV:   9    -0.421651357588E+03    0.21379E-02   -0.23048E-02 10870   0.341E+00    0.528E-01
DAV:  10    -0.421651736188E+03   -0.37860E-03   -0.46505E-03 12410   0.967E-01    0.943E-01
DAV:  11    -0.421651822357E+03   -0.86169E-04   -0.77401E-04 10780   0.125E-01    0.952E-01
DAV:  12    -0.421651876879E+03   -0.54522E-04   -0.58939E-05  7230   0.148E-01    0.105E+00
DAV:  13    -0.421651939976E+03   -0.63097E-04   -0.20866E-04  7900   0.317E-01    0.709E-01
DAV:  14    -0.421652011659E+03   -0.71683E-04   -0.34528E-04 10040   0.359E-01    0.349E-01
DAV:  15    -0.421652057362E+03   -0.45703E-04   -0.75965E-05  8460   0.982E-02    0.352E-01
DAV:  16    -0.421652051766E+03    0.55962E-05   -0.54073E-05  6910   0.152E-01
   1 F= -.42165205E+03 E0= -.42165205E+03  d E =-.266920E-34

CaGe2F6, as DFT relaxed it:
P-1; a 4.485, b 7.040, c 9.246, α 98.6, β 103.0, γ 92.5
Ca 2i 0.406 0.257 0.061
Ge 2i 0.343 0.792 0.266
Ge 2i 0.998 0.722 0.630
F 2i 0.906 0.463 0.621
F 2i 0.041 0.747 0.848
F 2i 0.933 0.786 0.172
F 2i 0.592 0.048 0.881
F 2i 0.580 0.313 0.318
F 2i 0.626 0.414 0.889
Ca has 8 F at 2.29–2.44 Å; Ge has 3 F at 1.84–1.96 Å.

The relaxation of CaGe2F6 on the coarser k-mesh, printed by the script:
step   energy/eV  volume/Å³  force/(eV/Å)  pressure/GPa  cycles
   1  -163.34896    299.485        0.1722        -0.817      11
   2  -163.38122    293.528        0.1731        -0.518      14
   3  -163.41531    285.305        0.1298         0.164      12
   4  -163.42306    283.138        0.0438        -0.115      12
   5  -163.42581    278.509        0.0928         0.065      13
   6  -163.42841    279.622        0.0268         0.063      12
   7  -163.42857    280.341        0.0179         0.087      11

VASP's OSZICAR for CaGe2F6, on the final 5×4×3 k-mesh:
       N       E                     dE             d eps       ncg     rms          rms(c)
DAV:   1    -0.163434191762E+03   -0.16343E+03   -0.38418E+00  9701   0.207E+01    0.204E+00
DAV:   2    -0.163442837155E+03   -0.86454E-02   -0.60781E-01 11220   0.138E+01    0.145E+00
DAV:   3    -0.163435696654E+03    0.71405E-02   -0.85899E-02 11317   0.371E+00    0.106E+00
DAV:   4    -0.163429056543E+03    0.66401E-02   -0.20938E-02 10708   0.160E+00    0.387E-01
DAV:   5    -0.163427315481E+03    0.17411E-02   -0.57993E-03 11356   0.134E+00    0.106E-01
DAV:   6    -0.163427751135E+03   -0.43565E-03   -0.49719E-03 10204   0.613E-01    0.761E-02
DAV:   7    -0.163427682348E+03    0.68787E-04   -0.49684E-04 11284   0.213E-01    0.453E-02
DAV:   8    -0.163427652397E+03    0.29950E-04   -0.12414E-04  9476   0.961E-02    0.251E-02
DAV:   9    -0.163427649829E+03    0.25680E-05   -0.68812E-05 10148   0.738E-02    0.125E-02
DAV:  10    -0.163427651819E+03   -0.19898E-05   -0.15234E-05  6284   0.374E-02
   1 F= -.16342765E+03 E0= -.16342765E+03  d E =-.102081E-31

KGeF3, as DFT relaxed it:
P21/m; a 4.576, b 5.497, c 7.037, α 90.0, β 100.6, γ 90.0
K 2e 0.810 0.250 0.168
Ge 2e 0.592 0.250 0.640
F 4f 0.697 0.014 0.826
F 2e 0.792 0.750 0.311
K has 8 F at 2.67–2.93 Å; Ge has 3 F at 1.84–1.85 Å.

The relaxation of KGeF3 on the coarser k-mesh, printed by the script:
step  energy/eV  volume/Å³  force/(eV/Å)  pressure/GPa  cycles
   1  -86.55261    181.294         0.128        -0.449      10
   2  -86.56422    177.689        0.1504        -0.137      10
   3  -86.57909    173.481        0.0294         0.054      12
   4  -86.58033    173.994        0.0095        -0.005      11

VASP's OSZICAR for KGeF3, on the final 5×4×4 k-mesh:
       N       E                     dE             d eps       ncg     rms          rms(c)
DAV:   1    -0.865746472846E+02   -0.86575E+02   -0.21750E+00  6056   0.202E+01    0.191E+00
DAV:   2    -0.865776640460E+02   -0.30168E-02   -0.20993E-01  7024   0.832E+00    0.121E+00
DAV:   3    -0.865787200248E+02   -0.10560E-02   -0.36077E-02  7056   0.193E+00    0.798E-01
DAV:   4    -0.865784223649E+02    0.29766E-03   -0.64744E-03  6488   0.947E-01    0.218E-01
DAV:   5    -0.865782367512E+02    0.18561E-03   -0.81771E-04  7128   0.630E-01    0.905E-02
DAV:   6    -0.865782494777E+02   -0.12726E-04   -0.60130E-04  7360   0.331E-01    0.447E-02
DAV:   7    -0.865782447659E+02    0.47118E-05   -0.15539E-04  6624   0.232E-01    0.146E-02
DAV:   8    -0.865782345137E+02    0.10252E-04   -0.18133E-05  5744   0.681E-02    0.848E-03
DAV:   9    -0.865782352950E+02   -0.78124E-06   -0.67984E-06  3872   0.617E-02
   1 F= -.86578235E+02 E0= -.86578235E+02  d E =-.216001E-20

K3GeF7, as DFT relaxed it:
P4/mbm; a 7.665, b 7.665, c 5.580, α 90.0, β 90.0, γ 90.0
K 4h 0.311 0.811 0.500
K 2a 0.500 0.500 0.000
Ge 2d 0.000 0.500 0.000
F 8k 0.115 0.615 0.767
F 2b 0.000 0.000 0.500
F 4g 0.666 0.166 0.000
K has 10 or 14 F at 2.59–3.34 Å; Ge has 6 F at 1.80 Å.

The relaxation of K3GeF7 on the coarser k-mesh, printed by the script:
step   energy/eV  volume/Å³  force/(eV/Å)  pressure/GPa  cycles
   1  -181.46189    336.838        0.0693         -0.72      12
   2  -181.48615    330.145        0.0818         0.009      14
   3  -181.48994     327.88        0.0036         0.046      12

VASP's OSZICAR for K3GeF7, on the final 4×3×3 k-mesh:
       N       E                     dE             d eps       ncg     rms          rms(c)
DAV:   1    -0.181482039331E+03   -0.18148E+03   -0.37585E+00  2832   0.172E+01    0.208E+00
DAV:   2    -0.181489031585E+03   -0.69923E-02   -0.44978E-01  3896   0.724E+00    0.267E+00
DAV:   3    -0.181492617572E+03   -0.35860E-02   -0.30776E-02  3488   0.110E+00    0.275E+00
DAV:   4    -0.181492732187E+03   -0.11462E-03   -0.16075E-03  4136   0.231E-01    0.286E+00
DAV:   5    -0.181488454916E+03    0.42773E-02   -0.17487E-02  3248   0.100E+00    0.138E+00
DAV:   6    -0.181490380118E+03   -0.19252E-02   -0.19650E-02  3440   0.837E-01    0.303E+00
DAV:   7    -0.181489469155E+03    0.91096E-03   -0.61697E-03  3200   0.767E-01    0.129E+00
DAV:   8    -0.181489652817E+03   -0.18366E-03   -0.50803E-03  3544   0.674E-01    0.336E-01
DAV:   9    -0.181489542733E+03    0.11008E-03   -0.18902E-03  3480   0.377E-01    0.415E-01
DAV:  10    -0.181489573123E+03   -0.30390E-04   -0.29900E-04  3480   0.161E-01    0.431E-02
DAV:  11    -0.181489628704E+03   -0.55581E-04   -0.27354E-04  3720   0.133E-01    0.226E-01
DAV:  12    -0.181489578202E+03    0.50502E-04   -0.93982E-05  3368   0.934E-02    0.246E-02
DAV:  13    -0.181489565942E+03    0.12260E-04   -0.35205E-05  2640   0.464E-02    0.890E-02
DAV:  14    -0.181489576775E+03   -0.10833E-04   -0.36698E-06  1472   0.287E-02    0.363E-02
DAV:  15    -0.181489583358E+03   -0.65832E-05   -0.54406E-06  1496   0.174E-02
   1 F= -.18148958E+03 E0= -.18148958E+03  d E =-.722779E-21

Ge3F8, as DFT relaxed it:
P21/c; a 4.827, b 5.018, c 12.539, α 90.0, β 111.7, γ 90.0
Ge 4e 0.628 0.413 0.168
Ge 2a 0.000 0.000 0.000
F 4e 0.218 0.307 0.057
F 4e 0.665 0.187 0.962
F 4e 0.016 0.057 0.861
F 4e 0.590 0.081 0.248
Ge has 3 or 6 F at 1.78–2.02 Å.

The relaxation of Ge3F8 on the coarser k-mesh, printed by the script:
step   energy/eV  volume/Å³  force/(eV/Å)  pressure/GPa  cycles
   1  -178.54709     310.89         0.167        -0.272      30
   2  -178.61078    304.711         0.176        -0.773      13
   3  -178.68682    294.668        0.1811        -0.111      13
   4  -178.71322    286.314         0.119         0.486      13
   5  -178.70069     280.88        0.0661         0.674      11
   6  -178.70548    280.599        0.0418         0.795      11
   7  -178.71662     284.54        0.0339         0.088      13
   8  -178.71321    282.157        0.0141         0.454      13

VASP's OSZICAR for Ge3F8, on the final 5×5×2 k-mesh:
       N       E                     dE             d eps       ncg     rms          rms(c)
DAV:   1     0.528477311981E+04    0.52848E+04   -0.79968E+04  6926   0.577E+03
DAV:   2     0.169032788895E+04   -0.35944E+04   -0.32596E+04  4536   0.201E+03
DAV:   3     0.132261630975E+03   -0.15581E+04   -0.14247E+04  6008   0.638E+02
DAV:   4    -0.210501382002E+03   -0.34276E+03   -0.33363E+03  6996   0.342E+02
DAV:   5    -0.241264491384E+03   -0.30763E+02   -0.30504E+02  7776   0.125E+02
DAV:   6    -0.242627251770E+03   -0.13628E+01   -0.13608E+01  7136   0.283E+01    0.501E+01
DAV:   7    -0.186319914243E+03    0.56307E+02   -0.94306E+00  6640   0.371E+01    0.468E+01
DAV:   8    -0.179119219813E+03    0.72007E+01   -0.10142E+01  7784   0.429E+01    0.323E+01
DAV:   9    -0.183671478671E+03   -0.45523E+01   -0.45576E+01  7512   0.102E+02    0.186E+01
DAV:  10    -0.182276403163E+03    0.13951E+01   -0.77411E+00  6984   0.224E+01    0.240E+01
DAV:  11    -0.179908464119E+03    0.23679E+01   -0.22353E+00  7768   0.189E+01    0.287E+01
DAV:  12    -0.178528301494E+03    0.13802E+01   -0.51579E+00  7048   0.415E+01    0.212E+01
DAV:  13    -0.178701564409E+03   -0.17326E+00   -0.12987E+00  7048   0.812E+00    0.778E+00
DAV:  14    -0.178707436319E+03   -0.58719E-02   -0.69686E-02  7088   0.259E+00    0.687E+00
DAV:  15    -0.178704952598E+03    0.24837E-02   -0.10902E-02  7288   0.146E+00    0.619E+00
DAV:  16    -0.178711699567E+03   -0.67470E-02   -0.21673E-02  7040   0.237E+00    0.458E+00
DAV:  17    -0.178713549252E+03   -0.18497E-02   -0.18075E-02  7352   0.244E+00    0.251E+00
DAV:  18    -0.178714115463E+03   -0.56621E-03   -0.66839E-03  7208   0.151E+00    0.180E+00
DAV:  19    -0.178714959762E+03   -0.84430E-03   -0.43311E-03  6656   0.115E+00    0.982E-01
DAV:  20    -0.178714540831E+03    0.41893E-03   -0.16819E-03  7568   0.666E-01    0.127E+00
DAV:  21    -0.178714623856E+03   -0.83025E-04   -0.68520E-04  7112   0.140E-01    0.125E+00
DAV:  22    -0.178714561152E+03    0.62704E-04   -0.43850E-05  5312   0.622E-02    0.121E+00
DAV:  23    -0.178714476470E+03    0.84682E-04   -0.13093E-03  6928   0.339E-01    0.676E-01
DAV:  24    -0.178714592996E+03   -0.11653E-03   -0.30939E-04  6752   0.289E-01    0.315E-01
DAV:  25    -0.178714595562E+03   -0.25658E-05   -0.60473E-05  6304   0.650E-02
   1 F= -.17871460E+03 E0= -.17871460E+03  d E =-.756843E-24

Ge, as DFT relaxed it:
Fd-3m (origin choice 1); a 5.656, b 5.656, c 5.656, α 90.0, β 90.0, γ 90.0
Ge 8b 0.000 0.000 0.500
Ge has 4 neighbours at 2.45 Å.

The relaxation of Ge on the coarser k-mesh, printed by the script:
step  energy/eV  volume/Å³  force/(eV/Å)  pressure/GPa  cycles
   1  -26.87839     45.948             0        -1.118       7
   2  -26.88089     45.035             0         0.354      12
   3  -26.88108     45.223             0         0.043      13

VASP's OSZICAR for Ge, on the final 10×10×10 k-mesh:
       N       E                     dE             d eps       ncg     rms          rms(c)
DAV:   1    -0.268975502895E+02   -0.26898E+02   -0.48064E-01  3376   0.967E+00    0.520E-01
DAV:   2    -0.268963148307E+02    0.12355E-02   -0.54765E-02  5040   0.352E+00    0.681E-01
DAV:   3    -0.268965309774E+02   -0.21615E-03   -0.89378E-04  4512   0.366E-01    0.558E-01
DAV:   4    -0.268970326021E+02   -0.50162E-03   -0.80671E-04  4128   0.478E-01    0.429E-02
DAV:   5    -0.268970295863E+02    0.30157E-05   -0.36679E-05  4640   0.633E-02    0.438E-03
DAV:   6    -0.268970273538E+02    0.22325E-05   -0.39241E-06  4816   0.232E-02    0.549E-03
DAV:   7    -0.268970274598E+02   -0.10599E-06   -0.49656E-08  2528   0.155E-03
   1 F= -.26897027E+02 E0= -.26897026E+02  d E =-.333023E-05
